# Thermal expansion and heat capacity: CeV3SbF20, polymorph S17

The nominal charges in CeV3SbF20 are Ce +3, V +4, Sb +5 and F -1.

Thermal expansion and heat capacity of polymorph S17, from harmonic phonons in the learned potential
| At 300 K | Value | Error bar | The bar covers |
| --- | --- | --- | --- |
| Volume expansion, first order (10⁻⁶/K) | 41.9 | not calculated | nothing |
| Grüneisen parameter, αBV/Cv | 0.27 | not calculated | nothing |
| Cp (J/(K mol of atoms)) | 20.17 | not calculated | nothing |
| Vibrational entropy (J/(K mol of atoms)) | 24.84 | not calculated | nothing |
| Static bulk modulus (GPa) | 14.9 | not calculated | nothing |
| Cp (J/(g K)) | 0.635 | not calculated | nothing |
| Debye temperature of the hot limit, from the mean square frequency (K) | 710 | not calculated | nothing |

Linear expansion of S17 at 300 K, to first order (10⁻⁶/K)
| Run | Along a | Along b | Along c | Least principal value | Middle | Greatest |
| --- | --- | --- | --- | --- | --- | --- |
| Main | 47.7 | 14.3 | −3.0 | −20.1 | 14.3 | 47.7 |

Against temperature
| T (K) | Volume expansion, first order (10⁻⁶/K) | Volume expansion, quasi-harmonic over volume (10⁻⁶/K) | Cp, first order (J/(g K)) | Bulk modulus, quasi-harmonic over volume (GPa) |
| --- | --- | --- | --- | --- |
| 100 | 17.3 | none | 0.320 | none |
| 200 | 35.3 | none | 0.528 | none |
| 300 | 41.9 | none | 0.635 | none |
| 400 | 44.9 | none | 0.693 | none |
| 600 | 47.3 | none | 0.749 | none |

Limits and warnings
No bar covers anharmonicity beyond the quasi-harmonic level or the functional's error.
A repeat of S17 in a supercell of 250 atoms had 0.62% of its interpolated modes imaginary beyond 0.3i THz, so it gives no value, and the results are sensitive to those settings.
For S17 the route over volume gave too little to compare with, so the expansion's bar lacks the two theories' difference, which may be its largest part.
With the force constants interpolated between the supercell's own wave vectors, S17 has imaginary modes down to 0.49i THz, which are left out of any sum that meets them. At q = (1/2, −1/2, 1/2) in the conventional cell's reciprocal axes, interpolation gives 0.49i THz, and a supercell that holds that wave vector gives 0.39i THz. So the structure may distort when cold, and values that hang on the lowest modes are unsure.
The potential has no spins, so magnetic order, its heat capacity and its coupling to the lattice are left out.
In S17 56% of the rms force at 600 K isn't harmonic, so its values at that temperature and above are rough.
For F in S17 41% of the rms force isn't harmonic at 300 K, so that element's motion is rough from there.
No separate long-range electric term is added to the phonons, so the splitting of longitudinal from transverse optical modes is missing at Γ and rough near it.
Values above room temperature assume that the phase survives.

Wall time and hardware
The relaxation and the phonons at rest, under strain and at each volume, with their tests, in the learned potential, for S17 (50 atoms in the cell): 36 s on one H100 and 20 CPU cores, both shared with up to five other calculations.
